# A search under pressure: MgHg2B12O21

DFT here is VASP in r²SCAN+rVV10.

S4 at 5 GPa, as DFT relaxed it:
P1; a 6.719, b 7.273, c 7.491, α 61.0, β 84.6, γ 75.5
Mg 0.994 0.022 0.958
Hg 0.985 0.653 0.667
Hg 0.027 0.353 0.339
B 0.728 0.075 0.686
B 0.349 0.612 0.990
B 0.257 0.948 0.658
B 0.737 0.701 0.017
B 0.733 0.411 0.016
B 0.242 0.933 0.315
B 0.281 0.274 0.994
B 0.701 0.067 0.351
B 0.640 0.733 0.346
B 0.334 0.276 0.660
B 0.262 0.645 0.316
B 0.715 0.370 0.689
O 0.726 0.981 0.560
O 0.898 0.532 0.986
O 0.758 0.914 0.897
O 0.554 0.267 0.660
O 0.316 0.136 0.578
O 0.220 0.832 0.862
O 0.292 0.541 0.197
O 0.760 0.302 0.900
O 0.667 0.947 0.272
O 0.730 0.269 0.232
O 0.569 0.621 0.958
O 0.328 0.467 0.916
O 0.248 0.154 0.197
O 0.207 0.883 0.528
O 0.751 0.635 0.228
O 0.883 0.206 0.651
O 0.698 0.591 0.562
O 0.418 0.766 0.307
O 0.096 0.853 0.250
O 0.218 0.494 0.525
O 0.246 0.199 0.865
Mg has 6 O at 2.00–2.24 Å; Hg has 5 or 8 O at 2.19–2.65 Å; B has 3 or 4 O at 1.33–1.57 Å.

VASP's OSZICAR for S4 at 5 GPa, and the stress from its OUTCAR, to which the script adds a correction for the finite basis (the Pulay stress):
       N       E                     dE             d eps       ncg     rms          rms(c)
DAV:   1    -0.394538310132E+03   -0.39454E+03   -0.63428E+00 12672   0.168E+01    0.229E+00
DAV:   2    -0.394503111819E+03    0.35198E-01   -0.31664E-01 15280   0.384E+00    0.143E+00
DAV:   3    -0.394503173314E+03   -0.61495E-04   -0.95080E-02 16072   0.182E+00    0.513E-01
DAV:   4    -0.394502423321E+03    0.74999E-03   -0.12209E-02 16048   0.816E-01    0.314E-01
DAV:   5    -0.394502643298E+03   -0.21998E-03   -0.15003E-03 15272   0.184E-01    0.724E-02
DAV:   6    -0.394502628910E+03    0.14388E-04   -0.17139E-04 15840   0.998E-02    0.421E-02
DAV:   7    -0.394502640910E+03   -0.12000E-04   -0.28381E-05 10072   0.277E-02    0.171E-02
DAV:   8    -0.394502644635E+03   -0.37254E-05   -0.67758E-06  8016   0.194E-02
   1 F= -.39450264E+03 E0= -.39450264E+03  d E =-.537116E-35
  in kB      48.09017    47.82132    47.42237    -0.14434     0.18023    -0.09256
  external pressure =       47.78 kB  Pullay stress =        0.00 kB

S5 at 5 GPa, as DFT relaxed it:
P1; a 6.724, b 7.267, c 7.477, α 61.2, β 85.0, γ 75.6
Mg 0.466 0.468 0.047
Hg 0.463 0.173 0.668
Hg 0.518 0.845 0.350
B 0.144 0.229 0.338
B 0.840 0.772 0.663
B 0.760 0.136 0.316
B 0.224 0.862 0.684
B 0.222 0.909 0.009
B 0.742 0.425 0.321
B 0.751 0.779 0.991
B 0.208 0.567 0.339
B 0.227 0.577 0.683
B 0.836 0.098 0.000
B 0.790 0.430 0.659
B 0.216 0.204 0.007
O 0.209 0.965 0.801
O 0.253 0.010 0.473
O 0.383 0.004 0.039
O 0.784 0.914 0.448
O 0.590 0.293 0.360
O 0.918 0.242 0.338
O 0.720 0.866 0.784
O 0.383 0.650 0.746
O 0.247 0.679 0.135
O 0.058 0.741 0.707
O 0.695 0.588 0.109
O 0.817 0.877 0.079
O 0.056 0.069 0.051
O 0.745 0.515 0.452
O 0.227 0.296 0.134
O 0.225 0.357 0.795
O 0.161 0.374 0.415
O 0.784 0.221 0.783
O 0.814 0.558 0.732
O 0.247 0.641 0.465
O 0.706 0.199 0.109
Mg has 6 O at 2.03–2.17 Å; Hg has 5 or 7 O at 2.19–2.55 Å; B has 3 or 4 O at 1.33–1.55 Å.

VASP's OSZICAR for S5 at 5 GPa, and the stress from its OUTCAR, to which the script adds a correction for the finite basis (the Pulay stress):
       N       E                     dE             d eps       ncg     rms          rms(c)
DAV:   1    -0.394498484384E+03   -0.39450E+03   -0.63165E+00 12664   0.168E+01    0.228E+00
DAV:   2    -0.394462628178E+03    0.35856E-01   -0.31793E-01 15240   0.387E+00    0.141E+00
DAV:   3    -0.394462657565E+03   -0.29387E-04   -0.96268E-02 16056   0.183E+00    0.512E-01
DAV:   4    -0.394461868752E+03    0.78881E-03   -0.12163E-02 16048   0.815E-01    0.309E-01
DAV:   5    -0.394462105314E+03   -0.23656E-03   -0.15536E-03 15576   0.188E-01    0.689E-02
DAV:   6    -0.394462089612E+03    0.15702E-04   -0.16279E-04 15840   0.984E-02    0.413E-02
DAV:   7    -0.394462102403E+03   -0.12791E-04   -0.30119E-05 10240   0.276E-02    0.166E-02
DAV:   8    -0.394462106134E+03   -0.37305E-05   -0.66788E-06  8056   0.207E-02
   1 F= -.39446211E+03 E0= -.39446211E+03  d E =-.298675E-21
  in kB      48.74591    48.55310    48.61307     0.04220    -0.06266     0.05031
  external pressure =       48.64 kB  Pullay stress =        0.00 kB

S28 at 5 GPa, as DFT relaxed it:
P1; a 6.684, b 7.290, c 7.499, α 60.9, β 84.1, γ 76.2
Mg 0.976 0.661 0.654
Hg 0.018 0.019 0.990
Hg 0.020 0.349 0.319
B 0.743 0.376 0.654
B 0.291 0.292 0.002
B 0.355 0.274 0.666
B 0.674 0.404 0.989
B 0.721 0.736 0.986
B 0.259 0.629 0.347
B 0.282 0.587 0.001
B 0.650 0.737 0.328
B 0.720 0.068 0.328
B 0.287 0.936 0.674
B 0.255 0.921 0.345
B 0.744 0.088 0.654
O 0.906 0.209 0.623
O 0.777 0.313 0.863
O 0.747 0.271 0.200
O 0.221 0.483 0.555
O 0.314 0.192 0.880
O 0.126 0.503 0.946
O 0.451 0.423 0.980
O 0.712 0.618 0.895
O 0.734 0.649 0.192
O 0.749 0.594 0.528
O 0.289 0.808 0.882
O 0.267 0.542 0.213
O 0.094 0.829 0.306
O 0.423 0.752 0.329
O 0.672 0.953 0.250
O 0.764 0.979 0.535
O 0.749 0.939 0.868
O 0.256 0.139 0.213
O 0.218 0.865 0.558
O 0.332 0.130 0.590
O 0.577 0.289 0.613
Mg has 7 O at 2.13–2.42 Å; Hg has 6 O at 2.13–2.55 Å; B has 3 or 4 O at 1.33–1.56 Å.

VASP's OSZICAR for S28 at 5 GPa, and the stress from its OUTCAR, to which the script adds a correction for the finite basis (the Pulay stress):
       N       E                     dE             d eps       ncg     rms          rms(c)
DAV:   1    -0.394184594512E+03   -0.39418E+03   -0.62697E+00 12608   0.167E+01    0.226E+00
DAV:   2    -0.394149303139E+03    0.35291E-01   -0.32197E-01 15224   0.390E+00    0.141E+00
DAV:   3    -0.394149196028E+03    0.10711E-03   -0.92582E-02 16016   0.180E+00    0.518E-01
DAV:   4    -0.394148621089E+03    0.57494E-03   -0.11106E-02 16056   0.778E-01    0.311E-01
DAV:   5    -0.394148862888E+03   -0.24180E-03   -0.14502E-03 16032   0.185E-01    0.758E-02
DAV:   6    -0.394148850780E+03    0.12108E-04   -0.15939E-04 15840   0.963E-02    0.424E-02
DAV:   7    -0.394148863400E+03   -0.12621E-04   -0.28957E-05 10288   0.274E-02    0.162E-02
DAV:   8    -0.394148866795E+03   -0.33953E-05   -0.59668E-06  7960   0.192E-02
   1 F= -.39414887E+03 E0= -.39414887E+03  d E =-.465145-114
  in kB      47.86830    47.94332    47.87353     0.00071     0.00342     0.02299
  external pressure =       47.90 kB  Pullay stress =        0.00 kB

HgB4O7 at 5 GPa, as DFT relaxed it:
Pmn21; a 10.508, b 4.330, c 4.145, α 90.0, β 90.0, γ 90.0
Hg 2a 0.500 0.809 0.578
B 4b 0.120 0.673 0.592
B 4b 0.751 0.824 0.073
O 4b 0.867 0.721 0.935
O 4b 0.137 0.350 0.515
O 4b 0.226 0.860 0.432
O 2a 0.000 0.785 0.482
Hg has 9 O at 2.41–2.83 Å; B has 4 O at 1.42–1.53 Å.

VASP's OSZICAR for HgB4O7 at 5 GPa, and the stress from its OUTCAR, to which the script adds a correction for the finite basis (the Pulay stress):
       N       E                     dE             d eps       ncg     rms          rms(c)
DAV:   1    -0.290028561137E+03   -0.29003E+03   -0.42523E+00  6136   0.163E+01    0.215E+00
DAV:   2    -0.290008790765E+03    0.19770E-01   -0.22619E-01  7896   0.400E+00    0.138E+00
DAV:   3    -0.290010483347E+03   -0.16926E-02   -0.59199E-02  7704   0.172E+00    0.424E-01
DAV:   4    -0.290009630963E+03    0.85238E-03   -0.75875E-03  7784   0.816E-01    0.230E-01
DAV:   5    -0.290009822561E+03   -0.19160E-03   -0.81565E-04  7056   0.171E-01    0.382E-02
DAV:   6    -0.290009821010E+03    0.15516E-05   -0.56486E-05  7432   0.646E-02
   1 F= -.29000982E+03 E0= -.29000982E+03  d E =-.803453E-77
  in kB      47.27220    47.31024    47.34945     0.00000     0.00000     0.00000
  external pressure =       47.31 kB  Pullay stress =        0.00 kB

MgB4O7 at 5 GPa, as DFT relaxed it:
Cmcm; a 10.738, b 6.437, c 5.094, α 90.0, β 90.0, γ 90.0
Mg 4c 0.000 0.767 0.750
B 8e 0.797 0.500 0.500
B 8g 0.117 0.807 0.250
O 4c 0.000 0.922 0.250
O 16h 0.872 0.317 0.981
O 8g 0.281 0.478 0.250
Mg has 5 O at 2.00–2.01 Å; B has 4 O at 1.43–1.55 Å.

VASP's OSZICAR for MgB4O7 at 5 GPa, and the stress from its OUTCAR, to which the script adds a correction for the finite basis (the Pulay stress):
       N       E                     dE             d eps       ncg     rms          rms(c)
DAV:   1    -0.212347846828E+03   -0.21235E+03   -0.40729E+00  4568   0.194E+01    0.161E+00
DAV:   2    -0.212333840960E+03    0.14006E-01   -0.20997E-01  5464   0.534E+00    0.845E-01
DAV:   3    -0.212336665227E+03   -0.28243E-02   -0.50852E-02  5848   0.157E+00    0.381E-01
DAV:   4    -0.212336903432E+03   -0.23821E-03   -0.89232E-03  5960   0.148E+00    0.207E-01
DAV:   5    -0.212336427690E+03    0.47574E-03   -0.18971E-03  5800   0.584E-01    0.425E-02
DAV:   6    -0.212336477416E+03   -0.49726E-04   -0.90923E-04  5968   0.193E-01    0.351E-02
DAV:   7    -0.212336476012E+03    0.14044E-05   -0.75211E-05  5688   0.103E-01    0.104E-02
DAV:   8    -0.212336475695E+03    0.31690E-06   -0.40882E-06  2864   0.220E-02
   1 F= -.21233648E+03 E0= -.21233648E+03  d E =-.194178E-16
  in kB      48.17915    47.33564    46.91334    -0.00000     0.00000     0.00000
  external pressure =       47.48 kB  Pullay stress =        0.00 kB
